# Excerpts of the magnetic runs: Y2V4Cu3O16 (part 3 of 3)

These runs are our DFT code's, and start from VASP's structure. Unless another functional is named they are based on r²SCAN, with a Hubbard U where the polymorph has one.

The nominal charges in Y2V4Cu3O16 are Y +3, V +5, Cu +2 and O -2.

Our DFT code, HSE06, polymorph S7, the lowest order, run in supercell 101/010/002
Crystal: 100 atoms, lattice volume = 1166.646 Å³
Magnetization: 0.0000 μB (454.0000 up, 454.0000 down)
Absolute magnetization: 12.3395 μB (∫|ρ↑−ρ↓|, with the PAW one-centre terms)
E sigma→0 (E₀):  -193244.812973 eV

Our DFT code, HSE06, polymorph S7, a rival (uuudududdudu in 101/010/002), run in supercell 101/010/002
Crystal: 100 atoms, lattice volume = 1166.646 Å³
Magnetization: 2.0000 μB (455.0000 up, 453.0000 down)
Absolute magnetization: 12.3398 μB (∫|ρ↑−ρ↓|, with the PAW one-centre terms)
E sigma→0 (E₀):  -193244.811314 eV


Classical Monte Carlo on the fitted couplings, without anisotropy, polymorph S7. Those that aren't determined keep the damped fit's own values. The order parameter m is the root of the spins' share in their strongest wavevector, and the other columns are the largest cell's. χ is from the net moment's mean square with nothing subtracted, so in a cell with a net moment it grows with the cell
T (K)  m, 576 spins  m, 960 spins  m, 4032 spins  C (k_B a spin)  χ (μB/T a spin)  net moment / saturation  wavevector
0.974  0.650         0.535         0.532          1.15            0.00939          0.004                    0.5 0 0.25
1.29   0.596         0.614         0.530          1.15            0.00962          0.005                    0.5 0 0.25
1.72   0.606         0.543         0.504          0.84            0.00984          0.006                    0.5 0 0.25
2.12   0.539         0.545         0.469          1.00            0.0104           0.007                    0.5 0 0
2.81   0.545         0.505         0.447          0.83            0.00991          0.007                    0.5 0 0.25
3.73   0.527         0.513         0.415          0.71            0.00935          0.008                    0.5 0 0.25
4.96   0.493         0.468         0.378          0.72            0.00874          0.009                    0.5 0 0.25
6.13   0.441         0.458         0.367          0.81            0.00907          0.010                    0.5 0 0
8.13   0.371         0.346         0.257          0.89            0.00764          0.011                    0.5 0 0.25
10.1   0.267         0.234         0.145          0.69            0.00752          0.012                    0.5 0 0.25
13.3   0.212         0.173         0.096          0.42            0.00639          0.012                    0.5 0 0.25

Peaks in that Monte Carlo, polymorph S7
spins  peak of m's variance (K)  maximum of smoothed C (K)  its height (k_B a spin)
576    2.66                      0.48                       1.16
960    1.53                      0.845                      1.17
4032   3.13                      0.907                      1.20
peak of m's variance for 8 sets of couplings drawn from the fit's errors, each cooled through half as many temperatures, 576 spins (K): 1.02, 1.67, 1.25, 1.72, 4.44, 1.01, 1.78, 0.78
their standard deviation (K): 1.17
m at the lowest temperature (0.48 K), from the smallest cell to the largest: 0.559, 0.635, 0.650
the largest cell's strongest wavevector at the 28 temperatures below the peak: 0.5 0 0.25 at 24; 0.5 0 0 at 4
its highest m there: 0.650, too low to establish an order with one wavevector
m stays large well above the peak of its variance, so that peak may lie below the temperature at which the order is lost

The lowest order after its own relaxation in r²SCAN+U+D4, polymorph S7. A supercell has its own k-mesh, so this energy doesn't compare with the primitive cell's
state         atoms  volume (Å³ an atom)  space group  E (eV)         gap (eV)  moments (μB)
lowest order  100    11.667               P1           -193594.37807  1.844     O |m| 0.00 to 0.10 Cu |m| 0.67 to 0.74



Our DFT code, the lowest of the runs with spin–orbit coupling, polymorph S7. Fully relativistic potentials give this energy a zero of its own.
  R²SCAN+U gives a shell that isn't half full too little orbital moment, in an f shell by several times, so its orbital and total
  moments here are unreliable
Magnetization: |M| = 0.0000 μB,  M = (+0.0000, +0.0000, -0.0000) μB
E sigma→0 (E₀):  -193511.804548 eV
--- Hubbard shell moments (per corrected site; Tr N in electrons; μ in μ_B) ---
  shell 0 (Cu): Tr N=9.2293  μ_S=(+0.3851, -0.5569, -0.0633)  μ_L=(+0.0338, -0.0435, +0.0100)  μ=(+0.4189, -0.6004, -0.0533)
  shell 1 (Cu): Tr N=9.2578  μ_S=(+0.3554, -0.5148, -0.0586)  μ_L=(+0.0073, -0.0529, +0.0075)  μ=(+0.3628, -0.5677, -0.0511)
  shell 2 (Cu): Tr N=9.2067  μ_S=(+0.4028, -0.5820, -0.0663)  μ_L=(+0.0614, -0.0343, +0.0061)  μ=(+0.4642, -0.6163, -0.0602)
  shell 3 (Cu): Tr N=9.2296  μ_S=(-0.3799, +0.5494, +0.0625)  μ_L=(-0.0279, +0.0362, -0.0075)  μ=(-0.4078, +0.5855, +0.0549)
  shell 4 (Cu): Tr N=9.2616  μ_S=(-0.3512, +0.5089, +0.0580)  μ_L=(-0.0069, +0.0529, -0.0067)  μ=(-0.3581, +0.5617, +0.0513)
  (the other shells' lines are left out)



Our DFT code, high-frequency dielectric tensor by linear response in HSE06, polymorph S7, and the hybrid's share of exact exchange
  4.442   -0.107   -0.126
 -0.107    4.269   -0.016
 -0.126   -0.016    4.671
3 / trace = 3 / 13.383 = 0.224
Our DFT code warned that the k-mesh looks too coarse for this response.

On the structure relaxed in r2SCAN+EpsX+D4, polymorph S7 (100 atoms, P1, 11.471 Å³ an atom). The gaps are between the points of a coarse k-mesh, and so are upper limits
method and order                E (eV)         gap (eV)  net moment (μB)  moments (μB)
r2SCAN+EpsX+D4, lowest order    -193524.19292  4.281     0.0              Cu |m| 0.75 to 0.81
r2SCAN+EpsX+D4, parallel spins  -193524.19443  4.006     12.0             Cu |m| 0.75 to 0.81
HSE06+D4, lowest order          -193264.91078  3.19      0.0              Cu |m| 0.72 to 0.78

The lowest order's own cell after that relaxation, and its moments over 0.3 μB, polymorph S7
a =   2.5227   5.9787  -0.0181  (Å; length 6.489)
b =  -7.6679   6.0116  -0.0067  (Å; length 9.744)
c =  -4.3675   1.2319  18.8029  (Å; length 19.343)
element  fractional position   moment (μB)
Cu       0.5509 0.6044 0.9390  +0.78
Cu       0.0142 0.0070 0.4980  +0.76
Cu       0.4755 0.8218 0.5713  +0.81
Cu       0.5613 0.0923 0.4428  -0.77
Cu       0.9975 0.5012 0.9996  -0.75
Cu       0.4442 0.3978 0.0602  +0.78
Cu       0.0509 0.1044 0.9390  -0.78
Cu       0.5142 0.5070 0.4980  -0.76
Cu       0.9755 0.3219 0.5713  -0.81
Cu       0.0613 0.5923 0.4428  +0.77
Cu       0.4975 0.0012 0.9996  +0.75
Cu       0.9442 0.8978 0.0602  -0.78

Starting structure, polymorph S8, as r²SCAN+rVV10 relaxed it
atoms  volume (Å³ an atom)
25     11.736

Our DFT code, linear response in r²SCAN+U, polymorph S8, in a first state, with U in = Cu 4.0 eV, cell repeated 2×1×1
Crystal: 50 atoms, lattice volume = 586.793 Å³
Cu (atom 20 and its equivalents): n₀ = 9.2365, χ₀ = -0.0858 eV⁻¹, χ = -0.0665 eV⁻¹, U = 3.378 eV
Cu (atom 21 and its equivalents): n₀ = 9.2608, χ₀ = -0.0909 eV⁻¹, χ = -0.0675 eV⁻¹, U = 3.817 eV

Our DFT code, linear response in r²SCAN+U, polymorph S8, in the lowest state of the search below, with U in = Cu 3.52 eV, cell repeated 2×1×1
Crystal: 50 atoms, lattice volume = 586.793 Å³
Cu (atom 20 and its equivalents): n₀ = 9.2410, χ₀ = -0.0885 eV⁻¹, χ = -0.0678 eV⁻¹, U = 3.456 eV
Cu (atom 21 and its equivalents): n₀ = 9.2635, χ₀ = -0.0939 eV⁻¹, χ = -0.0686 eV⁻¹, U = 3.918 eV

U by element, polymorph S8. The U used comes from the state before the last search, as the mean over that element's sites, and the last column is how far it moves when recalculated in that search's lowest state
element  U used (eV)  from             change (eV)
Cu       3.52         linear response  0.09

Occupation-matrix control in r²SCAN+U, polymorph S8, Cu with 9 electrons: 5 of 5 starts converged, and the lowest 5 end within 1 meV an ion of each other
above lowest (eV an ion)  gap (eV)  moments (μB)
0.0000                    1.67      O |m| 0.00 to 0.11 Cu |m| 0.67 to 0.70

Our DFT code, U-ramping in r²SCAN+U, polymorph S8 (some columns)
ramp step   1: up U = 0.0000 eV  F+E_penalty+E_count = -48398.07527165 eV  (n_scf = 22, accepted)
ramp step   2: up U = 0.2500 eV  F+E_penalty+E_count = -48397.94197515 eV  (n_scf = 11, accepted)
ramp step   3: up U = 0.5000 eV  F+E_penalty+E_count = -48397.81017991 eV  (n_scf = 11, accepted)
ramp step   4: up U = 1.0000 eV  F+E_penalty+E_count = -48397.55092142 eV  (n_scf = 12, accepted)
ramp step   5: up U = 1.5000 eV  F+E_penalty+E_count = -48397.29718849 eV  (n_scf = 12, accepted)
ramp step   6: up U = 2.2500 eV  F+E_penalty+E_count = -48396.92640306 eV  (n_scf = 13, accepted)
ramp step   7: up U = 3.0000 eV  F+E_penalty+E_count = -48396.56681231 eV  (n_scf = 13, accepted)
ramp step   8: up U = 3.5200 eV  F+E_penalty+E_count = -48396.32381143 eV  (n_scf = 13, accepted)

The routes to the ground state at that U, polymorph S8. Each is named for its start, which the run is free to leave. The fillings tried have the nominal charge's count of electrons, or one within an electron of it. Where none of them beat the state that the search began with, an element's lowest filling is that state's
route                          E (eV)        gap (eV)  moments (μB)
lowest of all                  -48396.32381  1.673     O |m| 0.00 to 0.11 Cu +0.70,+0.67,+0.70
each element's lowest filling  -48396.32381  1.677     O |m| 0.00 to 0.11 Cu +0.70,+0.67,+0.70
Our code's search              -48396.32381  1.673     O |m| 0.00 to 0.11 Cu +0.70,+0.67,+0.70
U-ramping                      -48396.32381  1.673     O |m| 0.00 to 0.11 Cu +0.70,+0.67,+0.70

The state that goes on, after relaxation of the cell and atoms in r²SCAN+U+D4, polymorph S8
state      atoms  volume (Å³ an atom)  space group  E (eV)        gap (eV)  moments (μB)
filling 1  25     11.738               P-1          -48398.54724  1.683     O |m| 0.00 to 0.11 Cu +0.71,+0.68,+0.71

The primitive cell to which the supercells and wavevectors below refer, and its spins, polymorph S8
a =   5.1316   0.0264  -0.0118  (Å; length 5.132)
b =   2.5110   6.0462   0.0198  (Å; length 6.547)
c =   1.6280   2.3467   9.4842  (Å; length 9.905)
element  fractional position   moment (μB)
Cu       0.4736 0.6009 0.6183  +0.71
Cu       0.0000 0.0004 0.4997  +0.68
Cu       0.5267 0.3997 0.3811  +0.71

Collinear spin orders in r²SCAN+U, polymorph S8: the lowest 14 of 34, each against parallel spins in its own supercell (rows of the matrix on the primitive cell)
supercell    spins      above parallel (meV a primitive cell)  gap (eV)
101/012/003  uuuududud  -1.089                                 1.83
101/011/002  ududud     -1.055                                 1.95
110/030/001  uuudududu  -0.959                                 1.83
110/020/001  ududud     -0.872                                 1.93
101/012/003  uduudddud  -0.710                                 1.84
300/010/001  uuuududdd  -0.541                                 1.81
101/010/002  uuuddd     -0.408                                 1.85
200/010/001  ududud     -0.391                                 1.86
101/012/003  uudududud  -0.308                                 1.85
100/010/001  udu        -0.247                                 1.78
100/010/002  ududud     -0.137                                 1.79
102/012/003  uudduuudu  -0.130                                 1.84
300/010/001  uuudududu  -0.059                                 1.78
102/012/003  uudududuu  0.050                                  1.81

The order that is called the lowest from here on, polymorph S8
ududud in 101/011/002
It lies 0.034 meV a primitive cell above uuuududud in 101/012/003, and is taken because a near-tie goes to the earlier supercell in a fixed list, and to parallel spins.

Heisenberg fit, E = −Σ J s·s′ over pairs of unit spins within 8.0 Å, polymorph S8: 34 orders, rms energy 0.995 meV, rms miss of an order that is left out 0.098 meV
pair   distance (Å)  pairs a cell  J (meV)  error (meV)
Cu–Cu  2.89–2.89     2             -0.346   0.007
Cu–Cu  2.93–2.93     1             0.391    0.011
Cu–Cu  4.18–4.18     2             -0.049   0.007
Cu–Cu  4.27–4.27     2             0.328    0.009
Cu–Cu  5.13–5.13     3             -0.020   0.004
Cu–Cu  5.18–5.18     1             0.372    0.011
Cu–Cu  5.34–5.34     1             0.033    0.020
Cu–Cu  5.79–5.79     1             -0.089   0.012
Cu–Cu  5.81–5.81     2             0.118    0.008
Cu–Cu  6.43–6.43     1             -0.034   0.020
Cu–Cu  6.55–6.57     6             -0.001   0.003
Cu–Cu  7.15–7.16     2             -0.100   0.009
Cu–Cu  7.32–7.34     2             0.000    0.008
Cu–Cu  7.34–7.34     1             0.003    0.012

Our DFT code, HSE06, polymorph S8, the lowest order, run in supercell 101/011/002
Crystal: 50 atoms, lattice volume = 586.885 Å³
Magnetization: 0.0000 μB (227.0000 up, 227.0000 down)
Absolute magnetization: 6.1760 μB (∫|ρ↑−ρ↓|, with the PAW one-centre terms)
E sigma→0 (E₀):  -96622.422265 eV

Our DFT code, HSE06, polymorph S8, a rival (udu in 100/010/001), run in supercell 101/011/002
Crystal: 50 atoms, lattice volume = 586.885 Å³
Magnetization: 2.0000 μB (228.0000 up, 226.0000 down)
Absolute magnetization: 6.1912 μB (∫|ρ↑−ρ↓|, with the PAW one-centre terms)
E sigma→0 (E₀):  -96622.421672 eV

That rival above the lowest order, polymorph S8. It is the closest among the orders that fit one supercell with the lowest, kept their moments before the hybrid and differ from it in the fitted pairs' alignments. The hybrid's difference is rounded to a hundredth of a meV
functional  meV a primitive cell
r²SCAN+U    0.808
HSE06       0.300
other orders that lie below that rival in r²SCAN+U and weren't run in HSE06: 8, the nearest within 0.034 meV of the lowest

Classical Monte Carlo on the fitted couplings, without anisotropy, polymorph S8. The order parameter m is the root of the spins' share in their strongest wavevector, and the other columns are the largest cell's. χ is from the net moment's mean square with nothing subtracted, so in a cell with a net moment it grows with the cell
T (K)  m, 576 spins  m, 1440 spins  m, 4032 spins  C (k_B a spin)  χ (μB/T a spin)  net moment / saturation  wavevector
0.198  0.613         0.486          0.434          1.16            0.0347           0.004                    0.357 0.75 0.625
0.263  0.595         0.516          0.435          0.89            0.0349           0.004                    0.357 0.75 0
0.349  0.596         0.513          0.421          1.04            0.0341           0.005                    0.357 0.75 0.5
0.464  0.566         0.461          0.415          1.02            0.036            0.006                    0.357 0.75 0.625
0.616  0.578         0.471          0.425          1.01            0.0353           0.007                    0.357 0.75 0.125
0.817  0.524         0.425          0.400          0.99            0.0393           0.008                    0.357 0.75 0.5
1.08   0.490         0.382          0.380          1.18            0.0328           0.008                    0.357 0.75 0
1.44   0.428         0.246          0.228          1.26            0.0407           0.011                    0.357 0.667 0
1.91   0.313         0.183          0.145          1.33            0.0402           0.012                    0.357 0.667 0.25
2.36   0.243         0.156          0.105          1.15            0.0359           0.013                    0.357 0.75 0.75
3.13   0.187         0.127          0.083          0.86            0.0335           0.014                    0.357 0.667 0.625

Peaks in that Monte Carlo, polymorph S8
spins  peak of m's variance (K)  maximum of smoothed C (K)  its height (k_B a spin)
576    0.3                       1.54                       1.47
1440   0.7                       1.08                       1.52
4032   0.62                      1.54                       1.46
peak of m's variance for 8 sets of couplings drawn from the fit's errors, each cooled through half as many temperatures, 576 spins (K): 0.55, 0.57, 0.19, 1.33, 0.87, 1.29, 1.01, 1.01
their standard deviation (K): 0.39
m at the lowest temperature (0.149 K), from the smallest cell to the largest: 0.659, 0.495, 0.585
the largest cell's strongest wavevector at the 21 temperatures below the peak: 0.357 0.75 0.625 at 5; 0.357 0.75 0.75 at 4; 0.357 0.75 0 at 3; 0.357 0.75 0.5 at 3; others at 6
its highest m there: 0.585, too low to establish an order with one wavevector

The lowest order after its own relaxation in r²SCAN+U+D4, polymorph S8. A supercell has its own k-mesh, so this energy doesn't compare with the primitive cell's
state         atoms  volume (Å³ an atom)  space group  E (eV)        gap (eV)  moments (μB)
lowest order  50     11.739               P-1          -96797.09786  1.95      Cu +0.71,-0.67,+0.71,-0.71,+0.67,-0.71



Our DFT code, the lowest of the runs with spin–orbit coupling, polymorph S8. Fully relativistic potentials give this energy a zero of its own.
  R²SCAN+U gives a shell that isn't half full too little orbital moment, in an f shell by several times, so its orbital and total
  moments here are unreliable
Magnetization: |M| = 0.0000 μB,  M = (+0.0000, -0.0000, -0.0000) μB
E sigma→0 (E₀):  -96755.831586 eV
--- Hubbard shell moments (per corrected site; Tr N in electrons; μ in μ_B) ---
  shell 0 (Cu): Tr N=9.2359  μ_S=(+0.2522, +0.6231, +0.0021)  μ_L=(+0.0183, +0.0438, +0.0053)  μ=(+0.2705, +0.6669, +0.0073)
  shell 1 (Cu): Tr N=9.2624  μ_S=(-0.2331, -0.5774, -0.0018)  μ_L=(-0.0005, -0.0637, -0.0121)  μ=(-0.2336, -0.6410, -0.0139)
  shell 2 (Cu): Tr N=9.2359  μ_S=(+0.2522, +0.6231, +0.0021)  μ_L=(+0.0183, +0.0437, +0.0053)  μ=(+0.2705, +0.6668, +0.0073)
  shell 3 (Cu): Tr N=9.2359  μ_S=(-0.2522, -0.6231, -0.0021)  μ_L=(-0.0183, -0.0438, -0.0053)  μ=(-0.2705, -0.6669, -0.0073)
  shell 4 (Cu): Tr N=9.2624  μ_S=(+0.2331, +0.5774, +0.0018)  μ_L=(+0.0005, +0.0637, +0.0121)  μ=(+0.2336, +0.6410, +0.0139)
  (the other shells' lines are left out)



Our DFT code, high-frequency dielectric tensor by linear response in HSE06, polymorph S8, and the hybrid's share of exact exchange
  4.363    0.155   -0.164
  0.155    4.245    0.023
 -0.164    0.023    4.660
3 / trace = 3 / 13.268 = 0.226
Our DFT code warned that the k-mesh looks too coarse for this response.

On the structure relaxed in r2SCAN+EpsX+D4, polymorph S8 (50 atoms, P-1, 11.537 Å³ an atom). The gaps are between the points of a coarse k-mesh, and so are upper limits
method and order                E (eV)        gap (eV)  net moment (μB)  moments (μB)
r2SCAN+EpsX+D4, lowest order    -96761.69126  4.414     0.0              Cu +0.78,-0.75,+0.78,-0.78,+0.75,-0.78
r2SCAN+EpsX+D4, parallel spins  -96761.69661  4.111     6.0              Cu +0.78,+0.75,+0.78,+0.78,+0.75,+0.78
HSE06+D4, lowest order          -96632.41048  3.319     0.0              Cu +0.74,-0.72,+0.74,-0.74,+0.72,-0.74

The lowest order's own cell after that relaxation, and its moments over 0.3 μB, polymorph S8
a =  -2.6108   5.9907   0.0211  (Å; length 6.535)
b =  -7.5889  -6.0322  -0.0065  (Å; length 9.694)
c =  -0.8654  -3.6916   9.4146  (Å; length 10.149)
element  fractional position   moment (μB)
Cu       0.8716 0.6520 0.6188  +0.78
Cu       0.2500 0.7499 0.4997  -0.75
Cu       0.6284 0.8478 0.3806  +0.78
Cu       0.3715 0.1520 0.6188  -0.78
Cu       0.7500 0.2499 0.4997  +0.75
Cu       0.1284 0.3478 0.3806  -0.78

Starting structure, polymorph S9, as r²SCAN+rVV10 relaxed it
atoms  volume (Å³ an atom)
25     12.596

Our DFT code, linear response in r²SCAN+U, polymorph S9, in a first state, with U in = Cu 4.0 eV, cell repeated 2×1×1
Crystal: 50 atoms, lattice volume = 629.776 Å³
Cu (atom 20 and its equivalents): n₀ = 9.2221, χ₀ = -0.0841 eV⁻¹, χ = -0.0650 eV⁻¹, U = 3.500 eV
Cu (atom 22 and its equivalents): n₀ = 9.2496, χ₀ = -0.0858 eV⁻¹, χ = -0.0653 eV⁻¹, U = 3.670 eV

Our DFT code, linear response in r²SCAN+U, polymorph S9, in the lowest state of the search below, with U in = Cu 3.56 eV, cell repeated 2×1×1
Crystal: 50 atoms, lattice volume = 629.776 Å³
Cu (atom 20 and its equivalents): n₀ = 9.2257, χ₀ = -0.0868 eV⁻¹, χ = -0.0662 eV⁻¹, U = 3.578 eV
Cu (atom 22 and its equivalents): n₀ = 9.2526, χ₀ = -0.0878 eV⁻¹, χ = -0.0661 eV⁻¹, U = 3.733 eV

U by element, polymorph S9. The U used comes from the state before the last search, as the mean over that element's sites, and the last column is how far it moves when recalculated in that search's lowest state
element  U used (eV)  from             change (eV)
Cu       3.56         linear response  0.07

Occupation-matrix control in r²SCAN+U, polymorph S9, Cu with 9 electrons: 5 of 5 starts converged (the shell has 5 high-spin fillings), and the lowest 5 are listed
start                                  above lowest (eV an ion)  gap (eV)  moments (μB)
↑ z2 xz yz x2-y2 xy, ↓ z2 xz yz xy     0.0000                    1.84      O |m| 0.00 to 0.10 Cu |m| 0.68 to 0.71
↑ z2 xz yz x2-y2 xy, ↓ xz yz x2-y2 xy  0.0000                    1.84      O |m| 0.00 to 0.10 Cu |m| 0.68 to 0.71
↑ z2 xz yz x2-y2 xy, ↓ z2 yz x2-y2 xy  0.0000                    1.84      O |m| 0.00 to 0.10 Cu |m| 0.68 to 0.71
↑ z2 xz yz x2-y2 xy, ↓ z2 xz x2-y2 xy  0.0000                    1.84      O |m| 0.00 to 0.10 Cu |m| 0.68 to 0.71
↑ z2 xz yz x2-y2 xy, ↓ z2 xz yz x2-y2  0.9395                    0.58      Cu |m| 0.68 to 0.82

Our DFT code, U-ramping in r²SCAN+U, polymorph S9 (some columns)
ramp step   1: up U = 0.0000 eV  F+E_penalty+E_count = -48398.16451035 eV  (n_scf = 21, accepted)
ramp step   2: up U = 0.2500 eV  F+E_penalty+E_count = -48398.02774567 eV  (n_scf = 11, accepted)
ramp step   3: up U = 0.5000 eV  F+E_penalty+E_count = -48397.89265660 eV  (n_scf = 11, accepted)
ramp step   4: up U = 1.0000 eV  F+E_penalty+E_count = -48397.62729563 eV  (n_scf = 12, accepted)
ramp step   5: up U = 1.5000 eV  F+E_penalty+E_count = -48397.36805287 eV  (n_scf = 12, accepted)
ramp step   6: up U = 2.2500 eV  F+E_penalty+E_count = -48396.98999551 eV  (n_scf = 13, accepted)
ramp step   7: up U = 3.0000 eV  F+E_penalty+E_count = -48396.62419162 eV  (n_scf = 13, accepted)
ramp step   8: up U = 3.5600 eV  F+E_penalty+E_count = -48396.35868479 eV  (n_scf = 13, accepted)

The routes to the ground state at that U, polymorph S9. Each is named for its start, which the run is free to leave. The fillings tried have the nominal charge's count of electrons, or one within an electron of it. Where none of them beat the state that the search began with, an element's lowest filling is that state's
route                          E (eV)        gap (eV)  moments (μB)
lowest of all                  -48396.35868  1.837     O |m| 0.00 to 0.10 Cu +0.71,+0.71,+0.68
each element's lowest filling  -48396.35868  1.84      O |m| 0.00 to 0.10 Cu +0.71,+0.71,+0.68
Our code's search              -48396.35868  1.837     O |m| 0.00 to 0.10 Cu +0.71,+0.71,+0.68
U-ramping                      -48396.35868  1.837     O |m| 0.00 to 0.10 Cu +0.71,+0.71,+0.68

The state that goes on, after relaxation of the cell and atoms in r²SCAN+U+D4, polymorph S9
state      atoms  volume (Å³ an atom)  space group  E (eV)        gap (eV)  moments (μB)
filling 1  25     12.649               P-1          -48398.45054  1.859     O |m| 0.00 to 0.10 Cu +0.71,+0.71,+0.69

The primitive cell to which the supercells and wavevectors below refer, and its spins, polymorph S9
a =   5.6249  -0.0002   0.0005  (Å; length 5.625)
b =   1.9008   5.9940   0.0075  (Å; length 6.288)
c =   1.4259   2.8180   9.3828  (Å; length 9.900)
element  fractional position   moment (μB)
Cu       0.2410 0.1152 0.1273  +0.71
Cu       0.7590 0.8857 0.8722  +0.71
Cu       0.5002 0.5003 0.9997  +0.69

Collinear spin orders in r²SCAN+U, polymorph S9: the lowest 14 of 34, each against parallel spins in its own supercell (rows of the matrix on the primitive cell)
supercell    spins      above parallel (meV a primitive cell)  gap (eV)
101/010/002  uddduu     -2.142                                 2.06
110/020/001  uuuddd     -2.141                                 2.15
200/010/001  uuuddd     -2.111                                 2.03
101/011/002  uddduu     -2.107                                 2.13
100/011/002  uuuddd     -0.450                                 2.08
100/020/001  ududud     -0.388                                 2.10
100/011/002  uuuddu     -0.352                                 2.05
100/020/001  ududuu     -0.289                                 2.04
101/011/002  uduudd     0.689                                  2.13
110/030/001  uuuudddud  0.844                                  2.00
100/010/001  udu        0.890                                  2.01
100/010/002  uuuddu     0.976                                  2.00
110/020/001  uudddu     1.330                                  2.20
101/011/002  ududud     1.477                                  2.17

The order that is called the lowest from here on, polymorph S9
uddduu in 101/010/002

Heisenberg fit, E = −Σ J s·s′ over pairs of unit spins within 8.0 Å, polymorph S9: 34 orders, rms energy 3.429 meV, rms miss of an order that is left out 0.055 meV
pair   distance (Å)  pairs a cell  J (meV)  error (meV)
Cu–Cu  3.04–3.04     2             1.339    0.006
Cu–Cu  3.82–3.82     1             0.029    0.009
Cu–Cu  4.22–4.22     2             0.274    0.006
Cu–Cu  4.28–4.28     2             0.157    0.008
Cu–Cu  4.74–4.74     1             0.618    0.010
Cu–Cu  4.85–4.85     1             -1.789   0.010
Cu–Cu  5.62–5.62     3             -0.040   0.003
Cu–Cu  6.08–6.08     1             -0.109   0.010
Cu–Cu  6.29–6.29     3             -0.003   0.003
Cu–Cu  6.95–6.95     2             -0.034   0.008
Cu–Cu  7.06–7.06     3             0.005    0.003
Cu–Cu  7.12–7.12     2             -0.001   0.008
Cu–Cu  7.33–7.33     1             0.002    0.010
Cu–Cu  7.87–7.87     1             -0.043   0.010
Cu–Cu  7.97–7.97     2             -0.008   0.007

Our DFT code, HSE06, polymorph S9, the lowest order, run in supercell 101/010/002
Crystal: 50 atoms, lattice volume = 632.459 Å³
Magnetization: 0.0000 μB (227.0000 up, 227.0000 down)
Absolute magnetization: 6.4219 μB (∫|ρ↑−ρ↓|, with the PAW one-centre terms)
E sigma→0 (E₀):  -96623.394021 eV

Our DFT code, HSE06, polymorph S9, a rival (uuu in 100/010/001), run in supercell 101/010/002
Crystal: 50 atoms, lattice volume = 632.459 Å³
Magnetization: 6.0000 μB (230.0000 up, 224.0000 down)
Absolute magnetization: 6.5291 μB (∫|ρ↑−ρ↓|, with the PAW one-centre terms)
E sigma→0 (E₀):  -96623.391364 eV

That rival above the lowest order, polymorph S9. It is the closest among the orders that fit one supercell with the lowest, kept their moments before the hybrid and differ from it in the fitted pairs' alignments. The hybrid's difference is rounded to a hundredth of a meV
functional  meV a primitive cell
r²SCAN+U    2.142
HSE06       1.330
other orders that lie below that rival in r²SCAN+U and weren't run in HSE06: 7, the nearest within 0.001 meV of the lowest

Classical Monte Carlo on the fitted couplings, without anisotropy, polymorph S9. The order parameter m is the root of the spins' share in their strongest wavevector, and the other columns are the largest cell's. χ is from the net moment's mean square with nothing subtracted, so in a cell with a net moment it grows with the cell
T (K)  m, 432 spins  m, 1440 spins  m, 4032 spins  C (k_B a spin)  χ (μB/T a spin)  net moment / saturation  wavevector
0.496  0.782         0.919          0.820          1.07            0.0183           0.004                    0.429 0.75 0.25
0.658  0.774         0.890          0.815          1.05            0.0161           0.005                    0.429 0.75 0.25
0.873  0.756         0.847          0.778          0.94            0.0168           0.005                    0.429 0.75 0.25
1.16   0.412         0.782          0.722          1.11            0.0159           0.006                    0.429 0.75 0.25
1.54   0.347         0.680          0.515          1.68            0.0166           0.007                    0.429 0.75 0.25
2      0.296         0.331          0.179          1.14            0.0194           0.009                    0.429 0.833 0.375
2.52   0.279         0.207          0.133          1.24            0.0199           0.010                    0.429 0.75 0.25
3.35   0.253         0.163          0.107          1.11            0.0204           0.011                    0.429 0.667 0.25

Peaks in that Monte Carlo, polymorph S9
spins  peak of m's variance (K)  maximum of smoothed C (K)  its height (k_B a spin)
432    1.26                      1.24                       1.20
1440   1.98                      1.9                        1.27
4032   1.59                      1.54                       1.53
peak of m's variance for 8 sets of couplings drawn from the fit's errors, each cooled through half as many temperatures, 432 spins (K): 1.72, 1.68, 1.26, 1.69, 1.23, 1.3, 1.16, 1.58
their standard deviation (K): 0.24
m at the lowest temperature (0.348 K), from the smallest cell to the largest: 0.792, 0.942, 0.824
the largest cell's strongest wavevector at the 22 temperatures below the peak: 0.429 0.75 0.25 at 22
its highest m there: 0.824

The lowest order after its own relaxation in r²SCAN+U+D4, polymorph S9. A supercell has its own k-mesh, so this energy doesn't compare with the primitive cell's
state         atoms  volume (Å³ an atom)  space group  E (eV)        gap (eV)  moments (μB)
lowest order  50     12.649               P-1          -96796.90544  2.077     Cu +0.71,-0.71,-0.69,-0.71,+0.71,+0.69



Our DFT code, the lowest of the runs with spin–orbit coupling, polymorph S9. Fully relativistic potentials give this energy a zero of its own.
  R²SCAN+U gives a shell that isn't half full too little orbital moment, in an f shell by several times, so its orbital and total
  moments here are unreliable
Magnetization: |M| = 0.0000 μB,  M = (+0.0000, -0.0000, -0.0000) μB
E sigma→0 (E₀):  -96755.911284 eV
--- Hubbard shell moments (per corrected site; Tr N in electrons; μ in μ_B) ---
  shell 0 (Cu): Tr N=9.2263  μ_S=(+0.0111, -0.3908, +0.5432)  μ_L=(-0.0005, -0.0158, +0.0255)  μ=(+0.0106, -0.4066, +0.5687)
  shell 1 (Cu): Tr N=9.2262  μ_S=(-0.0111, +0.3909, -0.5433)  μ_L=(+0.0005, +0.0158, -0.0255)  μ=(-0.0106, +0.4067, -0.5688)
  shell 2 (Cu): Tr N=9.2522  μ_S=(-0.0108, +0.3735, -0.5181)  μ_L=(+0.0017, +0.0268, -0.0153)  μ=(-0.0091, +0.4003, -0.5334)
  shell 3 (Cu): Tr N=9.2263  μ_S=(-0.0111, +0.3908, -0.5432)  μ_L=(+0.0005, +0.0158, -0.0255)  μ=(-0.0106, +0.4066, -0.5687)
  shell 4 (Cu): Tr N=9.2262  μ_S=(+0.0111, -0.3909, +0.5433)  μ_L=(-0.0005, -0.0158, +0.0255)  μ=(+0.0106, -0.4067, +0.5688)
  (the other shells' lines are left out)



Our DFT code, high-frequency dielectric tensor by linear response in HSE06, polymorph S9, and the hybrid's share of exact exchange
  3.904    0.127    0.314
  0.127    3.851   -0.018
  0.314   -0.018    4.326
3 / trace = 3 / 12.081 = 0.248
Our DFT code warned that the k-mesh looks too coarse for this response.

On the structure relaxed in r2SCAN+EpsX+D4, polymorph S9 (50 atoms, P-1, 12.424 Å³ an atom). The gaps are between the points of a coarse k-mesh, and so are upper limits
method and order                E (eV)        gap (eV)  net moment (μB)  moments (μB)
r2SCAN+EpsX+D4, lowest order    -96758.15144  4.874     0.0              Cu +0.78,-0.78,-0.77,-0.78,+0.78,+0.77
r2SCAN+EpsX+D4, parallel spins  -96758.14988  4.601     6.0              Cu +0.79,+0.79,+0.77,+0.79,+0.79,+0.77
HSE06+D4, lowest order          -96632.69001  3.434     0.0              Cu +0.75,-0.75,-0.73,-0.75,+0.75,+0.73

The lowest order's own cell after that relaxation, and its moments over 0.3 μB, polymorph S9
a =   1.8860   5.9623   0.0041  (Å; length 6.253)
b =  -4.1644   2.7973   9.3288  (Å; length 10.592)
c =   9.2810  -5.9642   0.0018  (Å; length 11.032)
element  fractional position   moment (μB)
Cu       0.2991 0.1280 0.1822  +0.79
Cu       0.7015 0.8715 0.8176  -0.79
Cu       0.2503 0.9997 0.7499  -0.77
Cu       0.7991 0.1280 0.6822  -0.79
Cu       0.2015 0.8715 0.3176  +0.79
Cu       0.7503 0.9997 0.2500  +0.77
